# A search for the easiest hydrolysis for F2-1: Be6Si2SeCl24

Its self-consistent runs, the preliminary ones and those for corrections included. Energies and band edges depend on the cutoff and k-points, and different programs and functionals share no zero
| Program | Functional | Cutoff (eV) | Cell | Å³/atom | k-points | Energy (eV) | Pressure (GPa) | Largest force (eV/Å) |
| --- | --- | --- | --- | --- | --- | --- | --- | --- |
| VASP | r2scan+rvv10 (spin) | 500 | Be16Cl32 | 22.928 | 3 | −333.86144 |  | 0.0519 |
| VASP | r2scan+rvv10 | 600 | Be16Cl32 | 20.643 | 3 | −334.30122 | 0.038 | 0.0024 |
| VASP | r2scan+rvv10 | 600 | Be16Cl32 | 20.643 | 6 | −334.31531 | 0.113 | 0.0028 |
| VASP | r2scan+rvv10 (spin) | 500 | Se8Cl32 | 31.224 | 4 | −316.50880 |  | 0.1427 |
| VASP | r2scan+rvv10 | 600 | Se8Cl32 | 26.306 | 2 | −317.31227 | 0.032 | 0.0121 |
| VASP | r2scan+rvv10 | 600 | Se8Cl32 | 26.267 | 3 | −317.32435 | 0.002 | 0.0091 |
| VASP | r2scan+rvv10 | 600 | Se8Cl32 | 26.267 | 9 | −317.32705 | 0.081 | 0.0103 |
| VASP | r2scan+rvv10 (spin) | 500 | Si4Cl16 | 35.023 | 6 | −155.75667 |  | 0.0757 |
| VASP | r2scan+rvv10 | 600 | Si4Cl16 | 27.500 | 4 | −156.29108 | −0.043 | 0.0115 |
| VASP | r2scan+rvv10 | 600 | Si4Cl16 | 27.277 | 5 | −156.29468 | 0.009 | 0.0016 |
| VASP | r2scan+rvv10 | 600 | Si4Cl16 | 27.277 | 15 | −156.29579 | 0.082 | 0.0023 |
| VASP | r2scan+rvv10 | 600 | O1H2 | 650.000 | 1 | −15.06425 | −0.002 | 0.0013 |
| VASP | r2scan+rvv10 | 600 | O1H2 | 650.000 | 1 | −15.06427 | −0.002 | 0.0012 |
| VASP | r2scan+rvv10 | 600 | Cl1H1 | 975.000 | 1 | −10.09777 | −0.000 | 0.0006 |
| VASP | r2scan+rvv10 | 600 | Cl1H1 | 975.000 | 1 | −10.09776 | −0.000 | 0.0006 |
| VASP | r2scan+rvv10 (spin) | 500 | Be2O2 | 6.847 | 24 | −32.26271 |  | 0.0221 |
| VASP | r2scan+rvv10 | 600 | Be2O2 | 6.851 | 21 | −32.26701 | −0.002 | 0.0005 |
| VASP | r2scan+rvv10 | 600 | Be2O2 | 6.851 | 64 | −32.26726 | −0.002 | 0.0002 |
| VASP | r2scan+rvv10 (spin) | 500 | Be12Si6O24 | 8.795 | 6 | −370.64508 |  | 0.0492 |
| VASP | r2scan+rvv10 | 600 | Be12Si6O24 | 8.784 | 4 | −370.65231 | −0.034 | 0.0045 |
| VASP | r2scan+rvv10 | 600 | Be12Si6O24 | 8.784 | 14 | −370.65450 | −0.005 | 0.0045 |
